# A set of vacancies for F1-1: BaZn3Au5

Its self-consistent runs, the preliminary ones and those for corrections included. Energies and band edges depend on the cutoff and k-points, and different programs and functionals share no zero
| Program | Functional | Cutoff (eV) | Cell | Å³/atom | k-points | Energy (eV) | Pressure (GPa) | Largest force (eV/Å) |
| --- | --- | --- | --- | --- | --- | --- | --- | --- |
| Our DFT code | r2scan+rvv10 | 500 | Ba2Au10Zn6 | 19.580 | 11 | −163484.18557 | −0.230 | 0.1239 |
| Our DFT code | r2scan+rvv10 | 500 | Ba2Au10Zn6 | 19.574 | 42 | −163484.11951 | 0.002 | 0.0014 |
| Our DFT code | r2scan+rvv10 | 500 | Ba2Au10Zn6 | 19.574 | 76 | −163484.08409 | 0.009 | 0.0154 |
| Our DFT code | r2scan+rvv10 | 500 | Ba5Au30Zn18 | 19.943 | 10 | −484485.73161 | −0.620 | 0.0038 |
| Our DFT code | r2scan+rvv10 | 500 | Ba2Au10Zn6 | 19.574 | 128 | −163484.08722 | 0.016 | 0.0188 |
| Our DFT code | r2scan+rvv10 | 500 | Ba2Au10Zn6 | 19.574 | 44 | −163484.08121 |  |  |
| Our DFT code | r2scan+rvv10 | 500 | Ba2Au10Zn6 | 19.574 | 20 | −163483.98783 | 0.052 | 0.0468 |
| Our DFT code | r2scan+rvv10 | 500 | Ba5Au30Zn18 | 19.943 | 73 | −484486.04586 | −0.621 | 0.0800 |
| Our DFT code | r2scan+rvv10 | 500 | Ba6Au30Zn18 | 19.574 | 10 | −490451.97675 | −0.096 | 0.0017 |
| Our DFT code | r2scan+rvv10 | 500 | Ba6Au30Zn18 | 19.574 | 73 | −490452.25972 | −0.124 | 0.0299 |
| Our DFT code | r2scan+rvv10 | 500 | Ba6Au29Zn18 | 19.943 | 8 | −477290.55879 | −0.907 | 0.0056 |
| Our DFT code | r2scan+rvv10 | 500 | Ba6Au29Zn18 | 19.943 | 10 | −477290.41174 | −0.677 | 0.0138 |
| Our DFT code | r2scan+rvv10 | 500 | Ba6Au29Zn18 | 19.943 | 10 | −477290.37347 | −0.496 | 0.0185 |
| Our DFT code | r2scan+rvv10 | 500 | Ba6Au29Zn18 | 19.943 | 44 | −477290.74955 | −0.911 | 0.0528 |
| Our DFT code | r2scan+rvv10 | 500 | Ba6Au29Zn18 | 19.943 | 73 | −477290.68349 | −0.685 | 0.0451 |
| Our DFT code | r2scan+rvv10 | 500 | Ba6Au30Zn18 | 19.574 | 8 | −490451.97648 | −0.096 | 0.0127 |
| Our DFT code | r2scan+rvv10 | 500 | Ba6Au30Zn18 | 19.574 | 44 | −490452.25935 | −0.124 | 0.0327 |
| Our DFT code | r2scan+rvv10 | 500 | Ba6Au30Zn17 | 19.943 | 10 | −487126.60411 | −0.923 | 0.0109 |
| Our DFT code | r2scan+rvv10 | 500 | Ba6Au30Zn17 | 19.943 | 8 | −487126.25424 | −0.645 | 0.0130 |
| Our DFT code | r2scan+rvv10 | 500 | Ba6Au30Zn17 | 19.943 | 73 | −487126.84288 | −0.940 | 0.0688 |
| Our DFT code | r2scan+rvv10 | 500 | Ba6Au30Zn18 | 19.574 | 10 | −490451.97642 | −0.100 | 0.0110 |
| Our DFT code | r2scan+rvv10 | 500 | Ba6Au30Zn18 | 19.574 | 73 | −490452.25928 | −0.128 | 0.0349 |
